# A search under pressure: Zn4Cu5Si2

DFT here is VASP in r²SCAN+rVV10.

S1 at 12 GPa, as DFT relaxed it:
P2/m; a 5.753, b 5.375, c 8.351, α 90.0, β 90.2, γ 90.0
Zn 2n 0.827 0.500 0.383
Zn 2m 0.218 0.000 0.345
Zn 2n 0.280 0.500 0.013
Zn 2m 0.721 0.000 0.986
Si 2n 0.753 0.500 0.676
Si 2m 0.215 0.000 0.647
Cu 4o 0.468 0.748 0.799
Cu 2l 0.500 0.254 0.500
Cu 4o 0.983 0.252 0.159
Zn has 11 or 12 neighbours at 2.46–2.79 Å; Si has 10 or 11 neighbours at 2.35–2.71 Å; Cu has 12 neighbours at 2.35–2.73 Å.

VASP's OSZICAR for S1 at 12 GPa, and the stress from its OUTCAR, to which the script adds a correction for the finite basis (the Pulay stress):
       N       E                     dE             d eps       ncg     rms          rms(c)
DAV:   1    -0.209957013497E+03   -0.20996E+03   -0.11681E+01 26128   0.310E+01    0.130E+01
DAV:   2    -0.209329290545E+03    0.62772E+00   -0.13653E+01 22968   0.483E+01    0.909E+00
DAV:   3    -0.208664971460E+03    0.66432E+00   -0.27712E+00 23722   0.282E+01    0.225E+00
DAV:   4    -0.208684236135E+03   -0.19265E-01   -0.30163E-01 23552   0.814E+00    0.175E+00
DAV:   5    -0.208684110436E+03    0.12570E-03   -0.51515E-02 25412   0.433E+00    0.815E-01
DAV:   6    -0.208685063888E+03   -0.95345E-03   -0.18837E-02 23240   0.208E+00    0.410E-01
DAV:   7    -0.208684838399E+03    0.22549E-03   -0.51394E-03 22568   0.146E+00    0.195E-01
DAV:   8    -0.208684890193E+03   -0.51795E-04   -0.11714E-03 24392   0.450E-01    0.154E-01
DAV:   9    -0.208684882757E+03    0.74365E-05   -0.32859E-04 23632   0.227E-01    0.112E-01
DAV:  10    -0.208684872749E+03    0.10008E-04   -0.45770E-05 18360   0.105E-01    0.608E-02
DAV:  11    -0.208684868060E+03    0.46887E-05   -0.58533E-05 19312   0.182E-01
   1 F= -.20868487E+03 E0= -.20867477E+03  d E =-.201874E-01
  in kB     114.52470   116.76293   108.04879     0.00000     0.00000    -0.77193
  external pressure =      113.11 kB  Pullay stress =        0.00 kB

S2 at 12 GPa, as DFT relaxed it:
Pccm; a 5.688, b 8.396, c 5.425, α 90.0, β 90.0, γ 90.0
Zn 4q 0.195 0.134 0.500
Zn 4q 0.724 0.500 0.500
Si 4q 0.234 0.837 0.500
Cu 4l 0.500 0.699 0.250
Cu 2f 0.500 0.000 0.750
Cu 4k 0.000 0.340 0.750
Zn has 8 or 11 neighbours at 2.45–2.71 Å; Si has 8 neighbours at 2.34–2.50 Å; Cu has 12 or 13 neighbours at 2.34–2.86 Å.

VASP's OSZICAR for S2 at 12 GPa, and the stress from its OUTCAR, to which the script adds a correction for the finite basis (the Pulay stress):
       N       E                     dE             d eps       ncg     rms          rms(c)
DAV:   1    -0.209885165992E+03   -0.20989E+03   -0.11180E+01 22416   0.302E+01    0.125E+01
DAV:   2    -0.209296845592E+03    0.58832E+00   -0.12898E+01 19688   0.463E+01    0.886E+00
DAV:   3    -0.208673039842E+03    0.62381E+00   -0.26220E+00 20822   0.263E+01    0.216E+00
DAV:   4    -0.208689853805E+03   -0.16814E-01   -0.25602E-01 20720   0.763E+00    0.170E+00
DAV:   5    -0.208688978467E+03    0.87534E-03   -0.42744E-02 21424   0.428E+00    0.713E-01
DAV:   6    -0.208689531605E+03   -0.55314E-03   -0.19061E-02 20424   0.218E+00    0.379E-01
DAV:   7    -0.208689503390E+03    0.28215E-04   -0.42504E-03 19742   0.957E-01    0.191E-01
DAV:   8    -0.208689563730E+03   -0.60340E-04   -0.11389E-03 20096   0.353E-01    0.139E-01
DAV:   9    -0.208689544750E+03    0.18980E-04   -0.40291E-04 20728   0.243E-01    0.424E-02
DAV:  10    -0.208689564256E+03   -0.19506E-04   -0.39735E-05 13872   0.790E-02    0.391E-02
DAV:  11    -0.208689562873E+03    0.13831E-05   -0.12182E-05  8496   0.119E-01
   1 F= -.20868956E+03 E0= -.20867902E+03  d E =-.210767E-01
  in kB     117.23371   104.14525   118.47635     0.00000     0.00000     0.00000
  external pressure =      113.29 kB  Pullay stress =        0.00 kB

S3 at 12 GPa, as DFT relaxed it:
C2/m; a 16.675, b 5.383, c 5.747, α 90.0, β 90.5, γ 90.0
Zn 4i 0.420 0.000 0.223
Zn 4i 0.442 0.500 0.829
Zn 4i 0.244 0.000 0.719
Zn 4i 0.241 0.500 0.722
Si 4i 0.088 0.000 0.751
Si 4i 0.072 0.500 0.210
Cu 4h 0.000 0.247 0.500
Cu 8j 0.351 0.255 0.537
Cu 8j 0.171 0.755 0.017
Zn has 11 or 12 neighbours at 2.46–2.75 Å; Si has 10 or 11 neighbours at 2.36–2.71 Å; Cu has 12 neighbours at 2.36–2.75 Å.

VASP's OSZICAR for S3 at 12 GPa, and the stress from its OUTCAR, to which the script adds a correction for the finite basis (the Pulay stress):
       N       E                     dE             d eps       ncg     rms          rms(c)
DAV:   1    -0.209806325797E+03   -0.20981E+03   -0.10945E+01 40064   0.297E+01    0.124E+01
DAV:   2    -0.209224499938E+03    0.58183E+00   -0.12546E+01 34912   0.464E+01    0.878E+00
DAV:   3    -0.208614690191E+03    0.60981E+00   -0.26305E+00 35822   0.284E+01    0.204E+00
DAV:   4    -0.208632576958E+03   -0.17887E-01   -0.25510E-01 37856   0.823E+00    0.162E+00
DAV:   5    -0.208632128644E+03    0.44831E-03   -0.46605E-02 36864   0.433E+00    0.722E-01
DAV:   6    -0.208632790115E+03   -0.66147E-03   -0.21016E-02 35984   0.257E+00    0.378E-01
DAV:   7    -0.208632828446E+03   -0.38331E-04   -0.59447E-03 34744   0.155E+00    0.159E-01
DAV:   8    -0.208632893329E+03   -0.64882E-04   -0.13905E-03 37472   0.544E-01    0.127E-01
DAV:   9    -0.208632892330E+03    0.99887E-06   -0.28630E-04 36968   0.193E-01    0.936E-02
DAV:  10    -0.208632880487E+03    0.11842E-04   -0.46931E-05 27000   0.158E-01    0.459E-02
DAV:  11    -0.208632879434E+03    0.10537E-05   -0.63749E-05 30336   0.148E-01
   1 F= -.20863288E+03 E0= -.20862545E+03  d E =-.148606E-01
  in kB     112.69497   112.44809   112.24175     0.00000     0.00000     0.31197
  external pressure =      112.46 kB  Pullay stress =        0.00 kB

Zn3Cu at 12 GPa, as DFT relaxed it:
P63/mmc; a 5.202, b 5.202, c 4.086, α 90.0, β 90.0, γ 120.0
Zn 6h 0.169 0.338 0.250
Cu 2d 0.333 0.667 0.750
Zn has 12 neighbours at 2.52–2.63 Å; Cu has 12 neighbours at 2.52–2.60 Å.

VASP's OSZICAR for Zn3Cu at 12 GPa, and the stress from its OUTCAR, to which the script adds a correction for the finite basis (the Pulay stress):
       N       E                     dE             d eps       ncg     rms          rms(c)
DAV:   1    -0.728064878985E+02   -0.72806E+02   -0.33829E+00  9688   0.342E+01    0.465E+00
DAV:   2    -0.726264941062E+02    0.17999E+00   -0.21645E+00  7952   0.341E+01    0.314E+00
DAV:   3    -0.725566530913E+02    0.69841E-01   -0.39264E-01  8448   0.132E+01    0.555E-01
DAV:   4    -0.725535233189E+02    0.31298E-02   -0.32722E-02  8860   0.526E+00    0.152E-01
DAV:   5    -0.725539147313E+02   -0.39141E-03   -0.48000E-03  9368   0.741E-01    0.832E-02
DAV:   6    -0.725539458061E+02   -0.31075E-04   -0.17399E-04  9644   0.198E-01    0.455E-02
DAV:   7    -0.725538822501E+02    0.63556E-04   -0.12343E-04  9504   0.196E-01    0.169E-02
DAV:   8    -0.725538946695E+02   -0.12419E-04   -0.67600E-06  5640   0.458E-02    0.270E-03
DAV:   9    -0.725538976199E+02   -0.29504E-05   -0.14483E-06  4016   0.302E-02    0.515E-04
DAV:  10    -0.725538980653E+02   -0.44543E-06   -0.73336E-07  3836   0.145E-02
   1 F= -.72553898E+02 E0= -.72550745E+02  d E =-.630544E-02
  in kB     110.61116   110.61116   120.01893    -0.00000    -0.00000     0.00000
  external pressure =      113.75 kB  Pullay stress =        0.00 kB

Cu3Si at 12 GPa, as DFT relaxed it:
Pmmn (origin choice 1); a 4.009, b 5.012, c 4.303, α 90.0, β 90.0, γ 90.0
Si 2a 0.500 0.500 0.822
Cu 2b 0.000 0.500 0.157
Cu 4e 0.500 0.751 0.333
Si has 12 neighbours at 2.45–2.53 Å; Cu has 12 neighbours at 2.45–2.53 Å.

VASP's OSZICAR for Cu3Si at 12 GPa, and the stress from its OUTCAR, to which the script adds a correction for the finite basis (the Pulay stress):
       N       E                     dE             d eps       ncg     rms          rms(c)
DAV:   1    -0.813386721353E+02   -0.81339E+02   -0.25304E+00 13608   0.165E+01    0.672E+00
DAV:   2    -0.811879061811E+02    0.15077E+00   -0.22628E+00 12716   0.246E+01    0.337E+00
DAV:   3    -0.810964739763E+02    0.91432E-01   -0.36687E-01 12248   0.115E+01    0.120E+00
DAV:   4    -0.810996164766E+02   -0.31425E-02   -0.40985E-02 14816   0.528E+00    0.966E-01
DAV:   5    -0.810980597358E+02    0.15567E-02   -0.72326E-03 13064   0.262E+00    0.213E-01
DAV:   6    -0.810982011912E+02   -0.14146E-03   -0.19696E-03 14836   0.397E-01    0.177E-01
DAV:   7    -0.810981743820E+02    0.26809E-04   -0.43014E-04 13024   0.251E-01    0.526E-02
DAV:   8    -0.810981532543E+02    0.21128E-04   -0.77612E-05 13152   0.184E-01    0.982E-03
DAV:   9    -0.810981553521E+02   -0.20978E-05   -0.20637E-05 10644   0.613E-02
   1 F= -.81098155E+02 E0= -.81092959E+02  d E =-.103926E-01
  in kB     104.18795   104.16171   117.29463     0.00000     0.00000     0.00000
  external pressure =      108.55 kB  Pullay stress =        0.00 kB

Si at 12 GPa, as DFT relaxed it:
Fd-3m (origin choice 1); a 5.258, b 5.258, c 5.258, α 90.0, β 90.0, γ 90.0
Si 8a 0.250 0.250 0.250
Si has 4 neighbours at 2.28 Å.

VASP's OSZICAR for Si at 12 GPa, and the stress from its OUTCAR, to which the script adds a correction for the finite basis (the Pulay stress):
       N       E                     dE             d eps       ncg     rms          rms(c)
DAV:   1    -0.172774725403E+02   -0.17277E+02   -0.32466E-01  3760   0.150E+00    0.261E+00
DAV:   2    -0.172780422895E+02   -0.56975E-03   -0.29480E-03  5136   0.163E-01    0.174E+00
DAV:   3    -0.172778890306E+02    0.15326E-03   -0.14692E-04  3840   0.385E-02    0.340E-01
DAV:   4    -0.172779103056E+02   -0.21275E-04   -0.34842E-06  5072   0.561E-03    0.291E-02
DAV:   5    -0.172779104817E+02   -0.17604E-06   -0.66854E-07  4272   0.254E-03
   1 F= -.17277910E+02 E0= -.17277910E+02  d E =-.104123E-06
  in kB     118.21948   118.21948   118.21948     0.00000     0.00000     0.00000
  external pressure =      118.22 kB  Pullay stress =        0.00 kB
